# Excerpts of the DFT runs: Er3Bi8Sb

Calculated with VASP (r²SCAN+rVV10).

Er3Bi8Sb is treated as an alloy, with no charges.

VASP, the last line of OSZICAR for every state that had DFT:
polymorph F1, state F1-1, 24 atoms: 1 F= -.11902728E+04 E0= -.11902585E+04  d E =-.285531E-01
    E0 / atoms = -1190.25850 / 24 = -49.59410 eV
polymorph F1, state F1-9, 48 atoms: 1 F= -.23803894E+04 E0= -.23803644E+04  d E =-.498248E-01
    E0 / atoms = -2380.36440 / 48 = -49.59092 eV
polymorph F1, state F1-134, 48 atoms: 1 F= -.23801492E+04 E0= -.23801235E+04  d E =-.513049E-01
    E0 / atoms = -2380.12350 / 48 = -49.58591 eV
polymorph F2, state F2-1, 24 atoms: 1 F= -.11900714E+04 E0= -.11900566E+04  d E =-.295994E-01
    E0 / atoms = -1190.05660 / 24 = -49.58569 eV
polymorph F1, state F1-400, 48 atoms: 1 F= -.23800738E+04 E0= -.23800501E+04  d E =-.472826E-01
    E0 / atoms = -2380.05010 / 48 = -49.58438 eV
polymorph F2, state F2-20, 24 atoms: 1 F= -.11900309E+04 E0= -.11900163E+04  d E =-.292116E-01
    E0 / atoms = -1190.01630 / 24 = -49.58401 eV
polymorph F2, state F2-169, 48 atoms: 1 F= -.23799083E+04 E0= -.23798761E+04  d E =-.644872E-01
    E0 / atoms = -2379.87610 / 48 = -49.58075 eV
polymorph F2, state F2-373, 48 atoms: 1 F= -.23797384E+04 E0= -.23797069E+04  d E =-.629856E-01
    E0 / atoms = -2379.70690 / 48 = -49.57723 eV
polymorph F1, state F1-SQS, 48 atoms: 1 F= -.23794154E+04 E0= -.23793861E+04  d E =-.584803E-01
    E0 / atoms = -2379.38610 / 48 = -49.57054 eV

VASP's OSZICAR for state F1-1:
       N       E                     dE             d eps       ncg     rms          rms(c)
DAV:   1    -0.119021313405E+04   -0.11902E+04   -0.59697E+00 22408   0.190E+01    0.222E+00
DAV:   2    -0.119023720530E+04   -0.24071E-01   -0.10355E+00 22216   0.129E+01    0.164E+00
DAV:   3    -0.119024769002E+04   -0.10485E-01   -0.41644E-01 26264   0.632E+00    0.133E+00
DAV:   4    -0.119026558254E+04   -0.17893E-01   -0.14743E-01 23480   0.284E+00    0.744E-01
DAV:   5    -0.119027141519E+04   -0.58327E-02   -0.37110E-02 24800   0.204E+00    0.268E-01
DAV:   6    -0.119027225955E+04   -0.84436E-03   -0.11193E-02 23464   0.110E+00    0.964E-02
DAV:   7    -0.119027257890E+04   -0.31935E-03   -0.40040E-03 25680   0.581E-01    0.462E-02
DAV:   8    -0.119027271517E+04   -0.13627E-03   -0.13636E-03 26104   0.269E-01    0.269E-02
DAV:   9    -0.119027274646E+04   -0.31295E-04   -0.32243E-04 21096   0.157E-01    0.133E-02
DAV:  10    -0.119027275702E+04   -0.10562E-04   -0.11957E-04 13520   0.783E-02    0.660E-03
DAV:  11    -0.119027275745E+04   -0.42673E-06   -0.37401E-05 11592   0.650E-02
   1 F= -.11902728E+04 E0= -.11902585E+04  d E =-.285531E-01

VASP's OUTCAR for state F1-1, positions and forces, with the atoms in the order Sb Sb Er Er Er Er Er Er Bi Bi Bi Bi Bi Bi Bi Bi Bi Bi Bi Bi Bi Bi Bi Bi:
 POSITION                                       TOTAL-FORCE (eV/Angst)
 -----------------------------------------------------------------------------------
     11.54739      2.12553      9.18202        -0.005879      0.000000      0.002027
     10.78013      0.00000      2.03085         0.012611     -0.000000     -0.000723
     -0.20596      2.12553     10.16556        -0.004181     -0.000000     -0.003002
     13.04172      0.00000      7.50228         0.001849      0.000000      0.002275
     12.98062      2.12553      2.05551         0.000869      0.000000      0.002572
      9.29083      2.12553      3.71048        -0.000756     -0.000000     -0.000271
      9.34072      0.00000      9.15854         0.006240     -0.000000      0.000064
      5.69071      2.12553      1.10253        -0.001392      0.000000      0.003117
     12.36409      2.12553      5.15023        -0.002068      0.000000      0.000443
     14.81109      0.00000      0.46622         0.001993     -0.000000     -0.001672
      0.17893      2.12553      6.53810        -0.001081     -0.000000     -0.003134
      2.86259      2.12553      8.24950        -0.010746      0.000000      0.013677
     16.47032      2.12553      2.07443         0.012025     -0.000000     -0.000725
     15.40215      2.12553      8.12375        -0.003928      0.000000      0.001270
     14.42317      0.00000      4.26652        -0.003538      0.000000      0.002549
      2.64201      2.12553      2.95946        -0.000334      0.000000      0.012940
      2.85875      0.00000      5.89348         0.013210     -0.000000     -0.012318
      5.28959      2.12553      4.72162        -0.004762      0.000000      0.006577
      7.90211      2.12553      6.94507         0.003034     -0.000000     -0.007024
      6.93648      0.00000      3.08263        -0.001287     -0.000000     -0.002407
      5.84298      0.00000      9.13860        -0.016433     -0.000000     -0.009970
      3.35137      0.00000      0.61608         0.007589     -0.000000     -0.004012
      8.77601      2.12553      0.43636        -0.005100     -0.000000     -0.002589
      9.96269      0.00000      6.06707         0.002064      0.000000      0.000334
 -----------------------------------------------------------------------------------
    total drift:                                0.001928      0.000063      0.001219
